# Excerpts of the magnetic runs: Cr2Se2O7 (part 3 of 3)

These runs are our DFT code's, and start from VASP's structure. Unless another functional is named they are based on r²SCAN, with a Hubbard U where the polymorph has one.

The nominal charges in Cr2Se2O7 are Cr +3, Se +4 and O -2.

Starting structure, polymorph S4, as r²SCAN+rVV10 relaxed it
atoms  volume (Å³ an atom)
22     12.086

Our DFT code, linear response in r²SCAN+U, polymorph S4, in a first state, with U in = Cr 4.0 eV, cell repeated 2×1×1
Crystal: 44 atoms, lattice volume = 531.782 Å³
Cr (atom 14 and its equivalents): n₀ = 4.1847, χ₀ = -0.2102 eV⁻¹, χ = -0.1194 eV⁻¹, U = 3.612 eV
Cr (atom 15 and its equivalents): n₀ = 4.1445, χ₀ = -0.2073 eV⁻¹, χ = -0.1196 eV⁻¹, U = 3.537 eV

Our DFT code, linear response in r²SCAN+U, polymorph S4, in the lowest state of the search below, with U in = Cr 3.57 eV, cell repeated 2×1×1
Crystal: 44 atoms, lattice volume = 531.782 Å³
Cr (atom 14 and its equivalents): n₀ = 4.1971, χ₀ = -0.2138 eV⁻¹, χ = -0.1206 eV⁻¹, U = 3.614 eV
Cr (atom 15 and its equivalents): n₀ = 4.1570, χ₀ = -0.2108 eV⁻¹, χ = -0.1207 eV⁻¹, U = 3.539 eV

U by element, polymorph S4. The U used comes from the state before the last search, as the mean over that element's sites, and the last column is how far it moves when recalculated in that search's lowest state
element  U used (eV)  from             change (eV)
Cr       3.57         linear response  0.01

Occupation-matrix control in r²SCAN+U, polymorph S4, Cr with 3 electrons: 12 of 12 starts converged (the shell has 10 high-spin fillings), and the lowest 10 are listed
start                  above lowest (eV an ion)  gap (eV)  moments (μB)
↑ xz yz xy, ↓ none     0.0000                    2.32      Cr |m| 2.39 to 2.40
↑ yz x2-y2 xy, ↓ none  0.0000                    2.32      Cr |m| 2.39 to 2.40
↑ xz x2-y2 xy, ↓ none  0.0000                    2.32      Cr |m| 2.39 to 2.40
↑ z2 xz yz, ↓ none     0.0000                    2.32      Cr |m| 2.39 to 2.40
↑ z2 yz xy, ↓ none     0.0000                    2.32      Cr |m| 2.39 to 2.40
↑ z2 yz x2-y2, ↓ none  0.0000                    2.32      Cr |m| 2.39 to 2.40
↑ z2 xz x2-y2, ↓ none  0.0000                    2.31      Cr |m| 2.39 to 2.41
↑ z2 x2-y2 xy, ↓ none  0.0000                    2.32      Cr |m| 2.39 to 2.41
↑ z2 xz xy, ↓ none     0.7748                    0.91      Cr |m| 2.38 to 2.44
↑ xz yz x2-y2, ↓ none  0.8249                    1.22      Cr |m| 2.37 to 2.40

Our DFT code, U-ramping in r²SCAN+U, polymorph S4 (some columns)
ramp step   1: up U = 0.0000 eV  F+E_penalty+E_count = -43399.77604025 eV  (n_scf = 21, accepted)
ramp step   2: up U = 0.2500 eV  F+E_penalty+E_count = -43399.21884997 eV  (n_scf = 11, accepted)
ramp step   3: up U = 0.5000 eV  F+E_penalty+E_count = -43398.66565815 eV  (n_scf = 11, accepted)
ramp step   4: up U = 1.0000 eV  F+E_penalty+E_count = -43397.57086230 eV  (n_scf = 12, accepted)
ramp step   5: up U = 1.5000 eV  F+E_penalty+E_count = -43396.49093924 eV  (n_scf = 12, accepted)
ramp step   6: up U = 2.2500 eV  F+E_penalty+E_count = -43394.89769990 eV  (n_scf = 13, accepted)
ramp step   7: up U = 3.0000 eV  F+E_penalty+E_count = -43393.33508383 eV  (n_scf = 13, accepted)
ramp step   8: up U = 3.5700 eV  F+E_penalty+E_count = -43392.16722499 eV  (n_scf = 13, accepted)

The routes to the ground state at that U, polymorph S4. Each is named for its start, which the run is free to leave. The fillings tried have the nominal charge's count of electrons, or one within an electron of it. Where none of them beat the state that the search began with, an element's lowest filling is that state's
route                          E (eV)        gap (eV)  moments (μB)
lowest of all                  -43392.1981   2.962     Cr -2.37,+2.40,-2.40,+2.37
each element's lowest filling  -43392.16722  2.319     Cr +2.39,+2.40,+2.40,+2.39
Our code's search              -43392.1981   2.962     Cr -2.37,+2.40,-2.40,+2.37
U-ramping                      -43392.16722  2.316     Cr +2.39,+2.40,+2.40,+2.39

Unlike fillings after relaxation of the cell and atoms in r²SCAN+U+D4, polymorph S4. The spin orders are calculated on filling 1
state      atoms  volume (Å³ an atom)  space group  E (eV)        gap (eV)  moments (μB)
filling 1  22     12.263               P-1          -43394.46253  2.284     Cr +2.41,+2.42,+2.42,+2.41
filling 2  22     12.203               P-1          -43389.55708  2.401     Cr +0.81,+0.79,+0.79,+0.81

The same in HSE06+D4, polymorph S4
state      E (eV)        gap (eV)  moments (μB)
filling 1  -43330.30524  3.185     Cr +2.39,+2.40,+2.40,+2.39
filling 2  -43326.06602  3.181     Cr +0.80,+0.79,+0.79,+0.80

The primitive cell to which the supercells and wavevectors below refer, and its spins, polymorph S4
a =   5.0923  -0.0075   0.0006  (Å; length 5.092)
b =   1.6511   7.1544  -0.0006  (Å; length 7.343)
c =   0.2238   2.6700   7.4025  (Å; length 7.872)
element  fractional position   moment (μB)
Cr       0.6820 0.8110 0.0247  +2.41
Cr       0.7601 0.3293 0.7591  +2.42
Cr       0.2403 0.6714 0.2402  +2.42
Cr       0.3183 0.1897 0.9746  +2.41

Collinear spin orders in r²SCAN+U, polymorph S4: the lowest 14 of 42, each against parallel spins in its own supercell (rows of the matrix on the primitive cell)
supercell    spins     above parallel (meV a primitive cell)  gap (eV)
100/010/001  udud      -25.533                                2.95
100/010/002  uuuudddd  -24.115                                2.92
100/011/002  ududdudu  -23.866                                2.85
100/020/001  uuuudddd  -22.826                                2.80
101/010/002  uuuudddd  -19.416                                2.92
200/010/001  ududdudu  -19.358                                2.92
110/020/001  uuuudddd  -17.165                                2.81
101/011/002  ududdudu  -16.779                                2.83
200/010/001  udduduud  -8.978                                 2.76
101/010/002  uudddduu  -8.426                                 2.74
101/011/002  udduduud  -5.567                                 2.75
100/010/002  uudddduu  -5.117                                 2.77
110/020/001  uudddduu  -4.798                                 2.78
100/010/001  uddu      -3.934                                 2.65

The order that is called the lowest from here on, polymorph S4
udud in 100/010/001

Heisenberg fit, E = −Σ J s·s′ over pairs of unit spins within 7.0 Å, polymorph S4: 42 orders, rms energy 16.241 meV, rms miss of an order that is left out 0.505 meV
pair   distance (Å)  pairs a cell  J (meV)         error (meV)
Cr–Cr  2.88–2.88     1             2.696           0.074
Cr–Cr  2.94–2.94     2             5.311           0.035
Cr–Cr  3.13–3.13     2             1.103           0.035
Cr–Cr  3.78–3.78     2             -7.211          0.035
Cr–Cr  4.55–4.55     1             -0.217          0.065
Cr–Cr  4.62–4.62     2             -0.559          0.035
Cr–Cr  4.65–4.65     1             -0.135          0.132
Cr–Cr  4.92–4.92     1             -0.379          0.065
Cr–Cr  5.09–5.10     5             0.235           0.015
Cr–Cr  5.16–5.16     1             0.036           0.075
Cr–Cr  5.30–5.30     2             0.149           0.034
Cr–Cr  5.42–5.42     1             -0.176          0.074
Cr–Cr  5.53–5.53     1             0.309           0.073
Cr–Cr  5.64–5.64     2             -0.040          0.036
Cr–Cr  6.03–6.03     1             -0.227          0.062
Cr–Cr  6.12–6.13     1             0.071           0.072
Cr–Cr  6.53–6.53     2             0.202           0.034
Cr–Cr  6.85–6.85     1             not determined
Cr–Cr  6.96–6.96     2             0.012           0.034

Our DFT code, HSE06, polymorph S4, the lowest order, run in supercell 100/010/002
Crystal: 44 atoms, lattice volume = 539.593 Å³
Magnetization: 0.0000 μB (204.0000 up, 204.0000 down)
Absolute magnetization: 24.8129 μB (∫|ρ↑−ρ↓|, with the PAW one-centre terms)
E sigma→0 (E₀):  -86650.750787 eV

Our DFT code, HSE06, polymorph S4, a rival (uuuudddd in 100/010/002), run in supercell 100/010/002
Crystal: 44 atoms, lattice volume = 539.593 Å³
Magnetization: 0.0000 μB (204.0000 up, 204.0000 down)
Absolute magnetization: 24.8317 μB (∫|ρ↑−ρ↓|, with the PAW one-centre terms)
E sigma→0 (E₀):  -86650.747064 eV

That rival above the lowest order, polymorph S4. It is the closest among the orders that fit one supercell with the lowest, kept their moments before the hybrid and differ from it in the fitted pairs' alignments. The hybrid's difference is rounded to a hundredth of a meV
functional  meV a primitive cell
r²SCAN+U    1.418
HSE06       1.860

Classical Monte Carlo on the fitted couplings, without anisotropy, polymorph S4. Those that aren't determined keep the damped fit's own values. The order parameter m is the root of the spins' share in their strongest wavevector, and the other columns are the largest cell's. χ is from the net moment's mean square with nothing subtracted, so in a cell with a net moment it grows with the cell
T (K)  m, 384 spins  m, 1152 spins  m, 3840 spins  C (k_B a spin)  χ (μB/T a spin)  net moment / saturation  wavevector
4.73   0.888         0.877          0.867          1.05            0.0179           0.004                    0 0 0
5.85   0.856         0.848          0.838          0.96            0.0175           0.004                    0 0 0
7.76   0.810         0.794          0.776          1.08            0.0204           0.005                    0 0 0
10     0.737         0.712          0.702          1.11            0.0191           0.006                    0 0 0
12.7   0.632         0.582          0.566          1.09            0.0196           0.007                    0 0 0
16.9   0.381         0.250          0.163          1.17            0.0185           0.007                    0 0 0
20.9   0.286         0.188          0.118          0.82            0.0212           0.009                    0 0.1 0.125
27.7   0.237         0.156          0.093          0.81            0.0194           0.010                    0 0.1 0.125
36.8   0.219         0.137          0.081          0.59            0.0203           0.011                    0 0 0.125

Peaks in that Monte Carlo, polymorph S4
spins  peak of m's variance (K)  maximum of smoothed C (K)  its height (k_B a spin)
384    15.03                     15.8                       1.40
1152   15.19                     14.7                       1.44
3840   14.78                     15.8                       1.36
peak of m's variance for 8 sets of couplings drawn from the fit's errors, each cooled through half as many temperatures, 384 spins (K): 16.25, 14.74, 14.66, 14.36, 14.25, 16.35, 16.7, 14.57
their standard deviation (K): 1.01
m at the lowest temperature (1.42 K), from the smallest cell to the largest: 0.968, 0.966, 0.963
the largest cell's strongest wavevector at the 37 temperatures below the peak: 0 0 0 at 37
its highest m there: 0.963

The lowest order after its own relaxation in r²SCAN+U+D4, polymorph S4
state         atoms  volume (Å³ an atom)  space group  E (eV)        gap (eV)  moments (μB)
lowest order  22     12.241               P-1          -43394.49409  2.932     Cr +2.39,-2.41,+2.41,-2.39


Our DFT code, the lowest of the runs with spin–orbit coupling, polymorph S4. Fully relativistic potentials give this energy a zero of its own.
  R²SCAN+U gives a shell that isn't half full too little orbital moment, in an f shell by several times, so its orbital and total
  moments here are unreliable
Magnetization: |M| = 0.0000 μB,  M = (-0.0000, -0.0000, -0.0000) μB
E sigma→0 (E₀):  -43374.684734 eV
--- Hubbard shell moments (per corrected site; Tr N in electrons; μ in μ_B) ---
  shell 0 (Cr): Tr N=4.1907  μ_S=(+2.1194, +0.7960, -1.7310)  μ_L=(-0.0229, -0.0080, +0.0179)  μ=(+2.0965, +0.7880, -1.7131)
  shell 1 (Cr): Tr N=4.1475  μ_S=(-2.1290, -0.8004, +1.7392)  μ_L=(+0.0223, +0.0101, -0.0182)  μ=(-2.1067, -0.7902, +1.7210)
  shell 2 (Cr): Tr N=4.1475  μ_S=(+2.1290, +0.8004, -1.7392)  μ_L=(-0.0223, -0.0101, +0.0182)  μ=(+2.1067, +0.7902, -1.7210)
  shell 3 (Cr): Tr N=4.1907  μ_S=(-2.1194, -0.7960, +1.7310)  μ_L=(+0.0229, +0.0080, -0.0179)  μ=(-2.0965, -0.7880, +1.7131)



Our DFT code, high-frequency dielectric tensor by linear response in HSE06, polymorph S4, and the hybrid's share of exact exchange
  4.052    0.015   -0.258
  0.015    3.956   -0.049
 -0.258   -0.049    4.133
3 / trace = 3 / 12.141 = 0.247
Our DFT code warned that the k-mesh looks too coarse for this response.

On the structure relaxed in r2SCAN+EpsX+D4, polymorph S4 (22 atoms, P-1, 11.857 Å³ an atom). The gaps are between the points of a coarse k-mesh, and so are upper limits
method and order                E (eV)        gap (eV)  net moment (μB)  moments (μB)
r2SCAN+EpsX+D4, lowest order    -43388.69139  5.292     0.0              Cr +2.37,-2.38,+2.38,-2.37
r2SCAN+EpsX+D4, parallel spins  -43388.6111   4.666     12.0             Cr +2.38,+2.39,+2.39,+2.38
HSE06+D4, lowest order          -43330.5003   3.944     0.0              Cr +2.34,-2.36,+2.36,-2.34

The lowest order's own cell after that relaxation, and its moments over 0.3 μB, polymorph S4
a =   5.0171   0.0082  -0.0013  (Å; length 5.017)
b =   1.6488   7.0781   0.0031  (Å; length 7.268)
c =   0.2261   2.6448   7.3495  (Å; length 7.814)
element  fractional position   moment (μB)
Cr       0.6784 0.8125 0.0253  +2.37
Cr       0.7606 0.3281 0.7596  -2.38
Cr       0.2397 0.6726 0.2396  +2.38
Cr       0.3220 0.1882 0.9739  -2.37

Starting structure, polymorph S5, as r²SCAN+rVV10 relaxed it
atoms  volume (Å³ an atom)
22     12.316

Our DFT code, linear response in r²SCAN+U, polymorph S5, in a first state, with U in = Cr 4.0 eV, cell repeated 2×2×1
Crystal: 88 atoms, lattice volume = 1083.796 Å³
Cr (atom 14 and its equivalents): n₀ = 4.1937, χ₀ = -0.2064 eV⁻¹, χ = -0.1189 eV⁻¹, U = 3.564 eV
Cr (atom 16 and its equivalents): n₀ = 4.1813, χ₀ = -0.2109 eV⁻¹, χ = -0.1190 eV⁻¹, U = 3.658 eV

Our DFT code, linear response in r²SCAN+U, polymorph S5, in the lowest state of the search below, with U in = Cr 3.61 eV, cell repeated 2×2×1
Crystal: 88 atoms, lattice volume = 1083.796 Å³
Cr (atom 14 and its equivalents): n₀ = 4.2049, χ₀ = -0.2097 eV⁻¹, χ = -0.1199 eV⁻¹, U = 3.569 eV
Cr (atom 16 and its equivalents): n₀ = 4.1923, χ₀ = -0.2139 eV⁻¹, χ = -0.1200 eV⁻¹, U = 3.657 eV

U by element, polymorph S5. The U used comes from the state before the last search, as the mean over that element's sites, and the last column is how far it moves when recalculated in that search's lowest state
element  U used (eV)  from             change (eV)
Cr       3.61         linear response  0.0

Occupation-matrix control in r²SCAN+U, polymorph S5, Cr with 3 electrons: 12 of 12 starts converged (the shell has 10 high-spin fillings), and the lowest 10 are listed
start                  above lowest (eV an ion)  gap (eV)  moments (μB)
↑ xz yz xy, ↓ none     0.0000                    2.42      Cr |m| 2.41 to 2.44
↑ xz x2-y2 xy, ↓ none  0.0000                    2.42      Cr |m| 2.41 to 2.44
↑ yz x2-y2 xy, ↓ none  0.0000                    2.42      Cr |m| 2.41 to 2.44
↑ z2 xz xy, ↓ none     0.0000                    2.42      Cr |m| 2.41 to 2.44
↑ z2 yz xy, ↓ none     0.0000                    2.42      Cr |m| 2.41 to 2.44
↑ z2 xz yz, ↓ none     0.0000                    2.42      Cr |m| 2.41 to 2.44
↑ z2 x2-y2 xy, ↓ none  0.0000                    2.42      Cr |m| 2.41 to 2.44
↑ z2 yz x2-y2, ↓ none  0.0000                    2.42      Cr |m| 2.41 to 2.44
↑ z2 xz x2-y2, ↓ none  0.3837                    1.55      Cr |m| 2.37 to 2.44
↑ yz xy, ↓ xy          1.2157                    2.54      Cr |m| 0.80 to 0.83

Our DFT code, U-ramping in r²SCAN+U, polymorph S5 (some columns)
ramp step   1: up U = 0.0000 eV  F+E_penalty+E_count = -43399.85296743 eV  (n_scf = 20, accepted)
ramp step   2: up U = 0.2500 eV  F+E_penalty+E_count = -43399.29787541 eV  (n_scf = 11, accepted)
ramp step   3: up U = 0.5000 eV  F+E_penalty+E_count = -43398.74665346 eV  (n_scf = 11, accepted)
ramp step   4: up U = 1.0000 eV  F+E_penalty+E_count = -43397.65543121 eV  (n_scf = 12, accepted)
ramp step   5: up U = 1.5000 eV  F+E_penalty+E_count = -43396.57862517 eV  (n_scf = 12, accepted)
ramp step   6: up U = 2.2500 eV  F+E_penalty+E_count = -43394.98928418 eV  (n_scf = 13, accepted)
ramp step   7: up U = 3.0000 eV  F+E_penalty+E_count = -43393.42973176 eV  (n_scf = 14, accepted)
ramp step   8: up U = 3.6100 eV  F+E_penalty+E_count = -43392.18248756 eV  (n_scf = 13, accepted)

The routes to the ground state at that U, polymorph S5. Each is named for its start, which the run is free to leave. The fillings tried have the nominal charge's count of electrons, or one within an electron of it. Where none of them beat the state that the search began with, an element's lowest filling is that state's
route                          E (eV)        gap (eV)  moments (μB)
lowest of all                  -43392.18249  2.416     Cr +2.41,+2.41,+2.44,+2.44
each element's lowest filling  -43392.18249  2.419     Cr +2.41,+2.41,+2.44,+2.44
Our code's search              -43392.18249  2.417     Cr +2.41,+2.41,+2.44,+2.44
U-ramping                      -43392.18249  2.416     Cr +2.41,+2.41,+2.44,+2.44

Unlike fillings after relaxation of the cell and atoms in r²SCAN+U+D4, polymorph S5. The spin orders are calculated on filling 1
state      atoms  volume (Å³ an atom)  space group  E (eV)        gap (eV)  moments (μB)
filling 1  22     12.558               P2_1/m       -43394.45728  2.36      Cr +2.42,+2.42,+2.46,+2.46
filling 2  22     12.495               P2_1/m       -43389.57873  2.676     Cr +0.79,+0.82,+0.83,+0.83

The same in HSE06+D4, polymorph S5
state      E (eV)        gap (eV)  moments (μB)
filling 1  -43330.39738  3.138     Cr +2.40,+2.40,+2.43,+2.43
filling 2  -43326.14701  3.174     Cr +0.80,+0.81,+0.82,+0.82

The primitive cell to which the supercells and wavevectors below refer, and its spins, polymorph S5
a =   4.6127  -0.0002  -0.0044  (Å; length 4.613)
b =  -0.0002   5.8543  -0.0003  (Å; length 5.854)
c =  -0.3686  -0.0004  10.2316  (Å; length 10.238)
element  fractional position   moment (μB)
Cr       0.0003 0.5003 0.9997  +2.42
Cr       0.0003 0.0003 0.9997  +2.42
Cr       0.8704 0.7503 0.7468  +2.46
Cr       0.1302 0.2503 0.2526  +2.46

Collinear spin orders in r²SCAN+U, polymorph S5: the lowest 14 of 32, each against parallel spins in its own supercell (rows of the matrix on the primitive cell)
supercell    spins         above parallel (meV a primitive cell)  gap (eV)
100/010/003  uuuududuudud  0.112                                  2.39
100/010/002  ududdudu      0.164                                  2.42
200/010/001  uuuddddu      3.756                                  2.74
101/010/002  uduududd      4.356                                  2.75
300/010/001  uuuudduudddd  20.197                                 2.63
101/011/002  uuuudddd      21.253                                 2.89
101/011/002  uuuududd      22.718                                 2.66
100/011/002  uuuddddu      22.759                                 2.65
100/011/002  uuuddudu      23.172                                 2.55
300/010/001  uuuudduduudd  29.020                                 2.67
100/010/002  uuuuuudd      29.448                                 2.46
100/010/001  uuud          29.610                                 2.49
101/010/002  ududdudu      29.979                                 2.81
200/010/001  uuuudddd      30.584                                 2.83

The order that is called the lowest from here on, polymorph S5
uuuu in 100/010/001

Heisenberg fit, E = −Σ J s·s′ over pairs of unit spins within 7.0 Å, polymorph S5: 32 orders, rms energy 39.832 meV, rms miss of an order that is left out 0.359 meV
pair   distance (Å)  pairs a cell  J (meV)  error (meV)
Cr–Cr  2.93–2.93     2             3.850    0.027
Cr–Cr  3.01–3.02     4             7.214    0.024
Cr–Cr  4.61–4.61     4             -0.077   0.012
Cr–Cr  5.07–5.07     4             0.128    0.033
Cr–Cr  5.12–5.12     4             -0.112   0.024
Cr–Cr  5.46–5.46     4             0.189    0.014
Cr–Cr  5.85–5.85     4             -0.123   0.015
Cr–Cr  5.92–5.92     4             -0.042   0.025
Cr–Cr  6.00–6.00     2             0.095    0.025
Cr–Cr  6.03–6.03     2             -0.142   0.026
Cr–Cr  6.55–6.55     4             0.297    0.024
Cr–Cr  6.67–6.67     2             -0.052   0.025
Cr–Cr  6.95–6.95     2             0.010    0.027

Our DFT code, HSE06, polymorph S5, the lowest order, run in supercell 100/010/002
Crystal: 44 atoms, lattice volume = 552.569 Å³
Magnetization: 24.0000 μB (216.0000 up, 192.0000 down)
Absolute magnetization: 25.1744 μB (∫|ρ↑−ρ↓|, with the PAW one-centre terms)
E sigma→0 (E₀):  -86651.062870 eV

Our DFT code, HSE06, polymorph S5, a rival (ududdudu in 100/010/002), run in supercell 100/010/002
Crystal: 44 atoms, lattice volume = 552.569 Å³
Magnetization: 0.0000 μB (204.0000 up, 204.0000 down)
Absolute magnetization: 25.1642 μB (∫|ρ↑−ρ↓|, with the PAW one-centre terms)
E sigma→0 (E₀):  -86651.063237 eV

That rival above the lowest order, polymorph S5. It is the closest among the orders that fit one supercell with the lowest, kept their moments before the hybrid and differ from it in the fitted pairs' alignments. The hybrid's difference is rounded to a hundredth of a meV
functional  meV a primitive cell
r²SCAN+U    0.164
HSE06       -0.180
other orders that lie below that rival in r²SCAN+U and weren't run in HSE06: 1, the nearest within 0.112 meV of the lowest

Classical Monte Carlo on the fitted couplings, without anisotropy, polymorph S5. The order parameter m is the root of the spins' share in their strongest wavevector, and the other columns are the largest cell's. χ is from the net moment's mean square with nothing subtracted, so in a cell with a net moment it grows with the cell
T (K)  m, 288 spins  m, 1280 spins  m, 3360 spins  C (k_B a spin)  χ (μB/T a spin)  net moment / saturation  wavevector
4.42   0.924         0.897          0.906          0.92            831              0.906                    0 0 0
5.46   0.898         0.891          0.886          1.11            643              0.885                    0 0 0
7.25   0.865         0.856          0.843          0.97            438              0.843                    0 0 0
9.63   0.820         0.795          0.723          1.06            243              0.723                    0 0 0
11.9   0.799         0.699          0.747          1.02            210              0.746                    0 0 0
15.8   0.664         0.646          0.591          1.14            99.2             0.591                    0 0 0
20     0.584         0.443          0.397          1.02            21               0.303                    0 0 0.167
25.9   0.442         0.299          0.217          1.05            2.52             0.112                    0 0 0.167
34.4   0.316         0.189          0.130          1.24            0.459            0.054                    0 0 0.167

Peaks in that Monte Carlo, polymorph S5
spins  peak of m's variance (K)  maximum of smoothed C (K)  its height (k_B a spin)
288    21.65                     21                         1.33
1280   22.62                     24.1                       1.36
3360   14.7                      32                         1.18
peak of m's variance for 8 sets of couplings drawn from the fit's errors, each cooled through half as many temperatures, 288 spins (K): 12.8, 24.76, 28.13, 19.57, 22.1, 25.27, 12.36, 24.81
their standard deviation (K): 5.89
m at the lowest temperature (1.89 K), from the smallest cell to the largest: 0.967, 0.961, 0.962
the largest cell's strongest wavevector at the 32 temperatures below the peak: 0 0 0 at 32
its highest m there: 0.962

The lowest order after its own relaxation in r²SCAN+U+D4, polymorph S5
state         atoms  volume (Å³ an atom)  space group  E (eV)        gap (eV)  moments (μB)
lowest order  22     12.558               P2_1/m       -43394.45728  2.36      Cr +2.42,+2.42,+2.46,+2.46


Our DFT code, the lowest of the runs with spin–orbit coupling, polymorph S5. Fully relativistic potentials give this energy a zero of its own.
  R²SCAN+U gives a shell that isn't half full too little orbital moment, in an f shell by several times, so its orbital and total
  moments here are unreliable
Magnetization: |M| = 11.9963 μB,  M = (+11.7844, +0.0132, +2.2452) μB
E sigma→0 (E₀):  -43374.690660 eV
--- Hubbard shell moments (per corrected site; Tr N in electrons; μ in μ_B) ---
  shell 0 (Cr): Tr N=4.1914  μ_S=(+2.8274, +0.0032, +0.5386)  μ_L=(-0.0265, -0.0016, -0.0044)  μ=(+2.8008, +0.0016, +0.5342)
  shell 1 (Cr): Tr N=4.1914  μ_S=(+2.8273, +0.0032, +0.5386)  μ_L=(-0.0265, +0.0015, -0.0044)  μ=(+2.8008, +0.0047, +0.5342)
  shell 2 (Cr): Tr N=4.1794  μ_S=(+2.8687, +0.0032, +0.5463)  μ_L=(-0.0299, -0.0000, -0.0081)  μ=(+2.8388, +0.0032, +0.5382)
  shell 3 (Cr): Tr N=4.1794  μ_S=(+2.8687, +0.0032, +0.5463)  μ_L=(-0.0299, -0.0000, -0.0081)  μ=(+2.8388, +0.0032, +0.5382)



Our DFT code, high-frequency dielectric tensor by linear response in HSE06, polymorph S5, and the hybrid's share of exact exchange
  4.083   -0.000   -0.080
 -0.000    4.000    0.000
 -0.080    0.000    3.750
3 / trace = 3 / 11.833 = 0.254
Our DFT code warned that the k-mesh looks too coarse for this response.


